# Thermoelectric transport: KTlV6Ag2Au2O18, polymorph F3

The nominal charges in KTlV6Ag2Au2O18 are K +1, Tl +1, V +5, Ag +1, Au +1 and O -2.

Seebeck coefficient from the bands alone at 300 K, by net doping, for F3-2 with a gap of 2.96 eV, in μV/K (VASP, r²SCAN without spin–orbit coupling; BoltzTraP2; ± is the largest change with a tenth of the k-points left out)
| State | Carriers | 10¹⁸ per cm³ | 10¹⁹ | 10²⁰ | 10¹⁹, with the rate following the density of states |
| --- | --- | --- | --- | --- | --- |
| F3-2 | holes (too heavy for band transport) | +666 | +467 ± 1 | +268 | +454 |
| F3-2 | electrons (too heavy for band transport) | −676 | −478 ± 1 | −279 | −457 |

No power factor or zT
Neither is given for holes and electrons, since their scattering wasn't calculated.
